# Phonons of F1-1 in DFT: ZnCr2CuI2Br8

Calculated with VASP (r²SCAN+rVV10) and phonopy.

## The displacements

| Run | Atom | Displacement (Å) | Energy above the undisplaced cell (meV) | Restoring force over displacement (eV/Å²) | Electronic steps |
| --- | --- | --- | --- | --- | --- |
| 1 | Cr 1 | −0.0111 0.0167 0.0000 | 2.09 | 9.899 | 21 |
| 2 | Cr 1 | −0.0057 −0.0033 −0.0189 | 2.13 | 10.796 | 21 |
| 3 | Cr 1 | −0.0152 −0.0130 0.0001 | 2.19 | 11.246 | 23 |
| 4 | Cr 3 | −0.0111 0.0167 0.0000 | 2.02 | 9.852 | 22 |
| 5 | Cr 3 | −0.0057 −0.0033 −0.0189 | 1.93 | 9.521 | 20 |
| 6 | Cr 3 | −0.0152 −0.0130 0.0001 | 2.37 | 11.482 | 20 |
| 7 | Cu 5 | −0.0111 0.0167 0.0000 | 1.10 | 5.818 | 23 |
| 8 | Cu 5 | −0.0057 −0.0033 −0.0189 | 0.44 | 2.225 | 23 |
| 9 | Cu 5 | −0.0152 −0.0130 0.0001 | 1.31 | 6.684 | 22 |
| 10 | Zn 7 | −0.0111 0.0167 0.0000 | 0.55 | 4.120 | 22 |
| 11 | Zn 7 | −0.0057 −0.0033 −0.0189 | 1.25 | 6.943 | 23 |
| 12 | Zn 7 | −0.0152 −0.0130 0.0001 | 1.49 | 7.306 | 23 |
| 13 | Br 9 | −0.0111 0.0167 0.0000 | 1.24 | 6.645 | 21 |
| 14 | Br 9 | −0.0057 −0.0033 −0.0189 | 0.44 | 2.554 | 23 |
| 15 | Br 9 | −0.0152 −0.0130 0.0001 | 1.04 | 5.890 | 24 |
| 16 | Br 11 | −0.0111 0.0167 0.0000 | 0.49 | 2.585 | 22 |
| 17 | Br 11 | −0.0057 −0.0033 −0.0189 | 1.15 | 5.980 | 23 |
| 18 | Br 11 | −0.0152 −0.0130 0.0001 | 1.43 | 7.064 | 22 |
| 19 | Br 13 | −0.0111 0.0167 0.0000 | 0.53 | 2.816 | 22 |
| 20 | Br 13 | −0.0057 −0.0033 −0.0189 | 1.16 | 5.739 | 23 |
| 21 | Br 13 | −0.0152 −0.0130 0.0001 | 1.13 | 5.872 | 22 |
| 22 | Br 15 | −0.0111 0.0167 0.0000 | 1.18 | 5.930 | 22 |
| 23 | Br 15 | −0.0057 −0.0033 −0.0189 | 1.40 | 6.882 | 22 |
| 24 | Br 15 | −0.0152 −0.0130 0.0001 | 0.56 | 2.806 | 25 |
| 25 | Br 17 | −0.0111 0.0167 0.0000 | 1.19 | 5.273 | 21 |
| 26 | Br 17 | −0.0057 −0.0033 −0.0189 | 0.52 | 2.852 | 23 |
| 27 | Br 17 | −0.0152 −0.0130 0.0001 | 1.19 | 5.935 | 22 |
| 28 | Br 19 | −0.0111 0.0167 0.0000 | 1.24 | 5.694 | 21 |
| 29 | Br 19 | −0.0057 −0.0033 −0.0189 | 1.82 | 7.899 | 21 |
| 30 | Br 19 | −0.0152 −0.0130 0.0001 | 0.54 | 2.558 | 22 |
| 31 | Br 21 | −0.0111 0.0167 0.0000 | 0.63 | 3.237 | 22 |
| 32 | Br 21 | −0.0057 −0.0033 −0.0189 | 1.11 | 5.652 | 22 |
| 33 | Br 21 | −0.0152 −0.0130 0.0001 | 1.27 | 6.646 | 22 |
| 34 | Br 23 | −0.0111 0.0167 0.0000 | 1.19 | 5.646 | 23 |
| 35 | Br 23 | −0.0057 −0.0033 −0.0189 | 0.63 | 3.106 | 22 |
| 36 | Br 23 | −0.0152 −0.0130 0.0001 | 1.05 | 4.766 | 24 |
| 37 | I 25 | −0.0111 0.0167 0.0000 | 1.22 | 6.633 | 23 |
| 38 | I 25 | −0.0057 −0.0033 −0.0189 | 0.41 | 2.255 | 24 |
| 39 | I 25 | −0.0152 −0.0130 0.0001 | 1.02 | 5.074 | 22 |
| 40 | I 27 | −0.0111 0.0167 0.0000 | 1.04 | 4.777 | 22 |
| 41 | I 27 | −0.0057 −0.0033 −0.0189 | 0.40 | 2.012 | 23 |
| 42 | I 27 | −0.0152 −0.0130 0.0001 | 1.40 | 7.272 | 25 |
| 43 | Cr 1 | 0.0111 −0.0167 −0.0000 | 1.91 | 10.062 | 23 |
| 44 | Cr 1 | 0.0057 0.0033 0.0189 | 2.21 | 10.941 | 23 |
| 45 | Cr 1 | 0.0152 0.0130 −0.0001 | 2.28 | 11.133 | 21 |
| 46 | Cr 3 | 0.0111 −0.0167 −0.0000 | 1.94 | 9.925 | 25 |
| 47 | Cr 3 | 0.0057 0.0033 0.0189 | 1.87 | 9.420 | 22 |
| 48 | Cr 3 | 0.0152 0.0130 −0.0001 | 2.23 | 11.480 | 22 |
| 49 | Cu 5 | 0.0111 −0.0167 −0.0000 | 1.22 | 5.773 | 23 |
| 50 | Cu 5 | 0.0057 0.0033 0.0189 | 0.46 | 2.299 | 22 |
| 51 | Cu 5 | 0.0152 0.0130 −0.0001 | 1.39 | 6.808 | 24 |
| 52 | Zn 7 | 0.0111 −0.0167 −0.0000 | 0.92 | 2.725 | 22 |
| 53 | Zn 7 | 0.0057 0.0033 0.0189 | 1.23 | 6.072 | 23 |
| 54 | Zn 7 | 0.0152 0.0130 −0.0001 | 1.28 | 6.796 | 21 |
| 55 | Br 9 | 0.0111 −0.0167 −0.0000 | 1.34 | 6.254 | 22 |
| 56 | Br 9 | 0.0057 0.0033 0.0189 | 0.58 | 2.586 | 24 |
| 57 | Br 9 | 0.0152 0.0130 −0.0001 | 1.24 | 5.589 | 24 |
| 58 | Br 11 | 0.0111 −0.0167 −0.0000 | 0.55 | 2.570 | 23 |
| 59 | Br 11 | 0.0057 0.0033 0.0189 | 1.30 | 6.348 | 23 |
| 60 | Br 11 | 0.0152 0.0130 −0.0001 | 1.47 | 7.409 | 22 |
| 61 | Br 13 | 0.0111 −0.0167 −0.0000 | 0.59 | 2.837 | 25 |
| 62 | Br 13 | 0.0057 0.0033 0.0189 | 1.22 | 6.159 | 25 |
| 63 | Br 13 | 0.0152 0.0130 −0.0001 | 1.15 | 5.529 | 23 |
| 64 | Br 15 | 0.0111 −0.0167 −0.0000 | 1.14 | 5.696 | 23 |
| 65 | Br 15 | 0.0057 0.0033 0.0189 | 1.26 | 6.402 | 22 |
| 66 | Br 15 | 0.0152 0.0130 −0.0001 | 0.56 | 2.823 | 24 |
| 67 | Br 17 | 0.0111 −0.0167 −0.0000 | 0.97 | 5.570 | 22 |
| 68 | Br 17 | 0.0057 0.0033 0.0189 | 0.63 | 2.872 | 23 |
| 69 | Br 17 | 0.0152 0.0130 −0.0001 | 1.25 | 6.290 | 24 |
| 70 | Br 19 | 0.0111 −0.0167 −0.0000 | 1.10 | 6.044 | 25 |
| 71 | Br 19 | 0.0057 0.0033 0.0189 | 1.45 | 8.467 | 23 |
| 72 | Br 19 | 0.0152 0.0130 −0.0001 | 0.47 | 2.528 | 23 |
| 73 | Br 21 | 0.0111 −0.0167 −0.0000 | 0.65 | 3.217 | 23 |
| 74 | Br 21 | 0.0057 0.0033 0.0189 | 1.08 | 5.332 | 23 |
| 75 | Br 21 | 0.0152 0.0130 −0.0001 | 1.32 | 6.360 | 25 |
| 76 | Br 23 | 0.0111 −0.0167 −0.0000 | 1.13 | 5.982 | 24 |
| 77 | Br 23 | 0.0057 0.0033 0.0189 | 0.62 | 3.168 | 25 |
| 78 | Br 23 | 0.0152 0.0130 −0.0001 | 0.88 | 4.966 | 23 |
| 79 | I 25 | 0.0111 −0.0167 −0.0000 | 1.36 | 6.290 | 22 |
| 80 | I 25 | 0.0057 0.0033 0.0189 | 0.49 | 2.256 | 22 |
| 81 | I 25 | 0.0152 0.0130 −0.0001 | 1.06 | 5.338 | 23 |
| 82 | I 27 | 0.0111 −0.0167 −0.0000 | 0.92 | 5.043 | 25 |
| 83 | I 27 | 0.0057 0.0033 0.0189 | 0.40 | 2.010 | 23 |
| 84 | I 27 | 0.0152 0.0130 −0.0001 | 1.44 | 6.959 | 23 |

## The run that the report quotes

```
DAV:  17    -0.433193129463E+03    0.66456E-05   -0.27643E-04  9344   0.215E-01    0.836E-02
DAV:  18    -0.433193132418E+03   -0.29553E-05   -0.22216E-04  9808   0.113E-01    0.573E-02
DAV:  19    -0.433193099275E+03    0.33144E-04   -0.48793E-05  9720   0.728E-02    0.316E-02
DAV:  20    -0.433193105631E+03   -0.63560E-05   -0.19799E-05  8288   0.558E-02    0.126E-02
DAV:  21    -0.433193107606E+03   -0.19750E-05   -0.31191E-06  5328   0.200E-02    0.710E-03
DAV:  22    -0.433193106038E+03    0.15675E-05   -0.16890E-06  4344   0.147E-02    0.293E-03
DAV:  23    -0.433193106612E+03   -0.57410E-06   -0.14259E-06  4248   0.169E-02
   1 F= -.43319311E+03 E0= -.43319311E+03  d E =-.100604E-07  mag=    14.0000
```

```
  FREE ENERGIE OF THE ION-ELECTRON SYSTEM (eV)
  ---------------------------------------------------
  free  energy   TOTEN  =      -433.19310661 eV

  energy  without entropy=     -433.19310660  energy(sigma->0) =     -433.19310661
 POSITION                                       TOTAL-FORCE (eV/Angst)
 -----------------------------------------------------------------------------------
     -9.95438      2.74338     -6.52907        -0.063924     -0.037484     -0.207709
    -11.77618     -4.39393     -6.53424         0.002941     -0.004006     -0.001779
     -6.54560      5.64884     -1.45552        -0.011566     -0.012848      0.012843
     -8.36168     -1.48520     -1.44181         0.003731      0.000145      0.001439
     -5.09552     -2.47883     -3.31528        -0.004840      0.012834      0.013333
    -11.66198     -2.47176     -3.29683        -0.004159      0.001105      0.000962
    -11.27792     -0.43286     -6.96450        -0.000941      0.016259     -0.002077
     -4.71146     -0.43993     -6.98295        -0.002228      0.013028     -0.006309
     -8.98814      0.46676     -7.04343        -0.005307      0.014829      0.014339
    -10.80422     -6.66727     -7.02972        -0.003065      0.002141     -0.001638
     -3.69997     -2.76102     -0.45487         0.032398      0.005972      0.046923
    -10.26643     -2.75396     -0.43641         0.000135      0.001535     -0.002546
     -2.97519     -1.30349     -3.67408        -0.003078      0.001103     -0.003917
     -9.54165     -1.29643     -3.65562         0.000011      0.000687     -0.000062
     -8.92745      2.58900     -4.28281         0.040189     -0.013427      0.077860
    -10.74353     -4.54503     -4.26910         0.000627     -0.001297      0.001646
     -7.32135     -5.54262     -5.82607         0.007741      0.003058      0.014511
     -5.50527      1.59142     -5.83977         0.002956     -0.002589     -0.000205
     -9.36276      0.77107     -0.87024         0.004158     -0.005306      0.003387
     -2.79630      0.76401     -0.88869         0.003599     -0.001971      0.006802
     -7.99283      3.95870     -7.55346         0.003301      0.002614      0.014690
     -9.80891     -3.17533     -7.53975        -0.002998     -0.001555     -0.000695
     -6.17629     -2.12732     -5.90166        -0.000055      0.006484      0.016664
    -12.74275     -2.12026     -5.88320         0.003806     -0.002659     -0.000152
     -7.11755     -3.73644     -2.25994        -0.004155      0.003476     -0.001165
     -5.30147      3.39759     -2.27365        -0.003189      0.002890     -0.000132
    -12.77663     -0.26441     -2.43169         0.002485     -0.002231      0.001218
     -6.21017     -0.27148     -2.45015         0.001427     -0.002788      0.001766
 -----------------------------------------------------------------------------------
    total drift:                               -0.013136      0.002830     -0.001749
```

## Frequencies at the wave vectors that the supercell holds, in THz

(0.500, 0.500, 0.000): 1.23 1.28 1.36 1.41 1.51 1.64 1.72 1.75 1.89 2.01 2.14 2.28 2.42 2.52 2.79 2.82 2.93 3.05 3.17 3.28 3.40 3.56 3.65 4.03 4.21 4.34 4.39 4.44 4.69 4.89 5.06 5.37 5.82 6.02 6.21 6.59 7.20 7.43 7.57 7.63 8.16 8.44

Further known sources of error: the phonons' missing dipole–dipole term.
